# Molecular dynamics: survival, melting and thermal motion: In2Ni3Si3, polymorph S33

The nominal charges in In2Ni3Si3 are In +3, Ni +2 and Si -4.

Heating polymorph S33 at 20 K/ps and zero pressure in the learned potential (384 atoms, classical nuclei, and no surface, so a crystal superheats); ± is the standard error over runs, or half the step between readings if larger; sliding layers or chains would also count as lost order and as flow
run   mean order stays under 0.25 (K)  all atoms flow (K)  run ended (K)
1     398                              1552                1711, flowing
2     199                              1592                1751, flowing
3     1512                             1512                1711, flowing
mean  703 ± 408                        1552 ± 23

A slab of the crystal beside its melt
no result: It lost its order well before it flowed.

Fixed temperatures, 50 ps each; ± is from five blocks; the enthalpy is from the crystal at rest; order is 1 at rest, and falls to 0 in a liquid but also where whole layers slide or groups turn; moves are over the last 40 ps, after settling; relaxed is the last frame at 0 K against the start
T set (K)  found (K)  enthalpy (meV/atom)  V (Å³/atom)     mean order  elements' order  atoms beyond 2 Å, 6 Å (%)  relaxed (meV/atom)
100        101        22.7 ± 0.2           15.103 ± 0.006  0.06        -0.04 to 0.18    0, 0                       -3.6
200        202        49.3 ± 0.5           15.186 ± 0.004  0.06        -0.04 to 0.18    0, 0                       -3.6
300        298        74.8 ± 0.5           15.261 ± 0.006  0.08        -0.02 to 0.19    0, 0                       -3.6
350        348        91.4 ± 1.3           15.536 ± 0.012  0.90        0.87 to 0.92     0, 0                       -3.6

The runs that lost their order. Lost order needn't be melting: an element whose atoms stay, or that keeps a reflection well above chance (2/√atoms), is still ordered, as when groups turn or layers or chains slide. Its size is the Bragg amplitude per atom, at most 1, over three frames from the last fifth of the run, and only reflections over chance or 0.5 at rest are searched. Indices refer to the smallest cell (a, b, c = 3.76, 4.70, 13.77 Å; α, β, γ = 90°, 90°, 90°), whose axes needn't be the conventional cell's
T (K)  element  atoms  beyond 2 Å  beyond 6 Å  its strongest reflection  at rest  at the end  chance can give
100    Si       144    0           0           2 0 0                     1.00     0.99        0.17
100    Ni       144    0           0           2 0 0                     1.00     0.99        0.17
100    In       96     0           0           2 0 0                     1.00     0.96        0.20
200    Si       144    0           0           2 0 0                     1.00     0.97        0.17
200    Ni       144    0           0           2 0 0                     1.00     0.97        0.17
200    In       96     0           0           2 0 0                     1.00     0.91        0.20
300    Si       144    0           0           2 0 0                     1.00     0.94        0.17
300    Ni       144    0           0           2 0 0                     1.00     0.93        0.17
300    In       96     0           0           2 0 0                     1.00     0.87        0.20

Wall time and hardware
Molecular dynamics (heating, fixed temperatures) in the learned potential, 384 atoms, 150948 configurations: 864 s on one NVIDIA H100 shared with up to 1 other run
